# Inelastic neutron scattering: Yb2Os3S8O24, polymorph S3

The nominal charges in Yb2Os3S8O24 are Yb +2, Os +4, S +4 and O -2.

Inelastic neutron scattering of polymorph S3: peaks of a powder's coherent one-phonon spectrum at 20 K, from the learned potential's phonons, averaged over Q from 2 to 10 1/Å
A peak is a bin, 1.30 meV wide, that stands over three combined standard errors above the dip between it and any higher one. The search starts after the first bin that lies wholly above 0.1 THz, and at most the ten highest are listed.
| Energy (meV) | THz | S (fm² per meV and atom) | Standard error of S over ten batches of directions |
| --- | --- | --- | --- |
| 9.8 | 2.36 | 0.1242 | ±0.0025 |
| 16.3 | 3.94 | 0.0937 | ±0.0017 |
| 26.7 | 6.46 | 0.0659 | ±0.0008 |
| 30.6 | 7.41 | 0.0456 | ±0.0005 |
| 38.4 | 9.30 | 0.0454 | ±0.0009 |
| 55.4 | 13.39 | 0.0330 | ±0.0004 |
| 61.9 | 14.97 | 0.0278 | ±0.0003 |
| 76.2 | 18.44 | 0.0340 | ±0.0004 |
| 85.4 | 20.64 | 0.0213 | ±0.0004 |
| 128.4 | 31.04 | 0.0227 | ±0.0002 |

Limits and warnings
The bars cover the sampling alone. Incoherent scattering, absorption, scattering by several phonons and the modes' widths are left out, as is which Q and E an instrument can reach.
With the force constants interpolated between the supercell's own wave vectors, S3 has imaginary modes down to 0.78i THz, which are left out of any sum that meets them. At q = (1/2, 0, 1/2) in the conventional cell's reciprocal axes, interpolation gives 0.78i THz, and a supercell that holds that wave vector gives 0.78i THz. So the structure may distort when cold, and values that hang on the lowest modes are unsure.
For Yb in S3 67% of the rms force isn't harmonic at 600 K, so that element's motion is rough from there.
No separate long-range electric term is added to the phonons, so the splitting of longitudinal from transverse optical modes is missing at Γ and rough near it.
The potential has no spins, and magnetic scattering is left out.

Wall time and hardware
The phonons, the pair distributions and the neutron spectra together, in the learned potential, for S3 (37 atoms in the cell): 55 s on one H100 and 20 CPU cores, both shared with up to five other calculations.
